# Phonons of MnCl2 in DFT: FrMnCl3

Calculated with VASP (r²SCAN+rVV10) and phonopy.

## The displacements

| Run | Atom | Displacement (Å) | Energy above the undisplaced cell (meV) | Restoring force over displacement (eV/Å²) | Electronic steps |
| --- | --- | --- | --- | --- | --- |
| 1 | Mn 1 | −0.0143 0.0083 0.0113 | 1.02 | 5.276 | 22 |
| 2 | Cl 17 | −0.0143 0.0083 0.0113 | 0.87 | 4.644 | 26 |
| 3 | Cl 17 | 0.0143 −0.0083 −0.0113 | 0.95 | 4.364 | 27 |
| 4 | Mn 1 | 0.0143 −0.0083 −0.0113 | 1.01 | 5.269 | 26 |

## The run that the report quotes

```
DAV:  16    -0.519998801394E+03    0.26928E-02   -0.11757E-03  2248   0.148E-01    0.109E-01
DAV:  17    -0.519998800480E+03    0.91401E-06   -0.18237E-04  2128   0.987E-02    0.569E-02
DAV:  18    -0.519998451826E+03    0.34865E-03   -0.20026E-05  1696   0.361E-02    0.346E-02
DAV:  19    -0.519998282510E+03    0.16932E-03   -0.56666E-05  1928   0.317E-02    0.195E-02
DAV:  20    -0.519998342271E+03   -0.59760E-04   -0.76758E-06  1256   0.227E-02    0.115E-02
DAV:  21    -0.519998333907E+03    0.83634E-05   -0.33785E-06  1024   0.133E-02    0.563E-03
DAV:  22    -0.519998333033E+03    0.87440E-06   -0.11921E-06   872   0.106E-02
   1 F= -.51999833E+03 E0= -.51999833E+03  d E =-.150858E-31  mag=    80.0002
```

```
  FREE ENERGIE OF THE ION-ELECTRON SYSTEM (eV)
  ---------------------------------------------------
  free  energy   TOTEN  =      -519.99833303 eV

  energy  without entropy=     -519.99833303  energy(sigma->0) =     -519.99833303
 POSITION                                       TOTAL-FORCE (eV/Angst)
 -----------------------------------------------------------------------------------
     -0.00000      8.47844     -1.38523         0.000287     -0.000166     -0.000259
     -3.67128      8.47844     -1.38523         0.002723     -0.002799     -0.000150
     -0.00000     12.71766      4.41426        -0.001904     -0.001973      0.001314
      3.67127      8.47844     -1.38523        -0.000453      0.000504      0.001311
      1.83563      5.29903     -1.38523        -0.000663      0.000140      0.001311
     -1.83564      5.29903     -1.38523         0.000322     -0.001381      0.000988
      1.83563      9.53825      4.41426         0.000880     -0.000830      0.000445
     -1.83564      9.53825      4.41426        -0.000219      0.000127      0.000786
     -3.67128      6.35883      4.41426         0.000756      0.002635      0.001314
     -0.00000      2.11961     -1.38523        -0.005757      0.001814      0.003673
      3.67127      6.35883      4.41426         0.003292     -0.001901      0.002901
     -0.00000      6.35883      4.41426         0.001159     -0.000347      0.000445
     -1.83564     11.65786     -1.38523         0.003786     -0.000959     -0.000150
     -5.50691     11.65786     -1.38523        -0.022517      0.013000      0.033804
      5.50691     11.65786     -1.38523        -0.004449      0.004078      0.003673
      1.83563     11.65786     -1.38523         0.001357      0.000412      0.000988
      0.00000     14.83727      7.18473        -0.005703      0.002040      0.001796
      3.67127     10.59805      1.38523         0.000695      0.002661     -0.000254
      0.00000     10.59805      1.38523         0.001125     -0.000397     -0.001147
     -3.67127     10.59805      1.38523         0.003307     -0.001909      0.001277
      1.83564     11.65786      7.18473         0.000319     -0.001377     -0.000558
     -1.83564     11.65786      7.18473        -0.000700      0.000115     -0.000394
      1.83564      7.41864      1.38523        -0.000270      0.000156     -0.000773
     -1.83564      7.41864      1.38523         0.000906     -0.000776     -0.001147
      3.67127      8.47844      7.18473         0.002710     -0.002816     -0.001810
      0.00000      8.47844      7.18473         0.000298     -0.000172     -0.001903
     -3.67127      8.47844      7.18473        -0.000449      0.000549     -0.000394
      0.00000      4.23922      1.38523        -0.001957     -0.001932     -0.000254
      5.50691      5.29903      7.18473        -0.026892      0.015526      0.035617
      1.83564      5.29903      7.18473         0.003794     -0.000939     -0.001810
     -1.83563      5.29903      7.18473         0.001352      0.000412     -0.000558
     -5.50691      5.29903      7.18473        -0.004619      0.003919      0.001796
     -0.01430      0.00825      0.01129         0.084213     -0.048621     -0.044740
      3.67127      4.23922      5.79950        -0.017134     -0.008296     -0.009404
      0.00000      4.23922      5.79950        -0.002110     -0.000168      0.000015
     -3.67127      4.23922      5.79950        -0.016701     -0.007994     -0.009219
     -5.50691      9.53825      0.00000        -0.001427      0.018460     -0.009219
      5.50691      9.53825      0.00000         0.004234     -0.002446     -0.000724
      1.83564      9.53825      0.00000        -0.000267     -0.000512     -0.000370
     -1.83564      9.53825      0.00000        -0.003271      0.001888      0.001912
     -3.67127      6.35883      0.00000        -0.000910      0.001911      0.000015
     -0.00000     10.59805      5.79950         0.000133      0.000414     -0.000315
      3.67127      6.35883      0.00000         0.001222     -0.000705     -0.000830
     -0.00000      6.35883      0.00000         0.000309      0.000487     -0.000370
     -1.83564      3.17942      0.00000        -0.001382      0.018986     -0.009404
      1.83564      7.41864      5.79950        -0.003367      0.001944      0.001812
     -1.83564      7.41864      5.79950        -0.000292     -0.000323     -0.000315
      1.83564      3.17942      0.00000         0.004236     -0.002443     -0.000724
 -----------------------------------------------------------------------------------
    total drift:                               -0.004644      0.002681      0.003144
```

## Frequencies at the wave vectors that the supercell holds, in THz

(0.000, −0.250, −0.250): 1.61 2.08 3.28 4.28 5.63 5.70 6.92 7.15 7.59

(0.000, 0.500, 0.500): 2.15 2.86 4.07 4.51 5.18 6.06 6.53 7.21 8.15

(0.250, 0.250, −0.250): 2.15 3.57 4.23 4.65 5.24 6.07 6.84 7.00 7.74

Further known sources of error: the electrons' incomplete convergence; the phonons' missing dipole–dipole term.
